# Powder patterns and thermal motion: SrMnAg2I8, polymorph F3-2

DFT here is VASP in r²SCAN+rVV10.

The nominal charges in SrMnAg2I8 are Sr +2, Mn +4, Ag +1 and I -1.

Conventional cell of polymorph F3-2 at 300 K, from DFT's static cell and the learned potential's expansion by zero-point and thermal motion together
| Space group | a (Å) | b | c | α (°) | β | γ |
| --- | --- | --- | --- | --- | --- | --- |
| P1 | 4.488 | 17.556 | 22.963 | 99.2 | 90.4 | 90.3 |

Its highest X-ray peaks from 2θ = 3.1° to 70°, simulated for a wavelength of 1.5406 Å and lines 0.12° wide, each given by the reflection that adds the most at its top, and how far the learned potential's own cell would shift that
| h k l | d (Å) | 2θ (°) | Peak's height (highest = 100) | Shift in 2θ (°) |
| --- | --- | --- | --- | --- |
| 1 1 3 | 3.687 | 24.12 | 63 | 0.36 |
| −1 1 4 | 3.398 | 26.21 | 62 | 0.20 |
| 1 −2 4 | 3.373 | 26.40 | 71 | 0.32 |
| 0 5 −4 | 3.193 | 27.92 | 93 | 0.02 |
| 0 5 2 | 3.175 | 28.08 | 100 | 0.02 |
| 1 −3 4 | 3.144 | 28.36 | 64 | 0.29 |

Mean square displacements in F3-2 at 300 K, in the learned potential (Å²)
| Mn | Sr | Ag | I |
| --- | --- | --- | --- |
| 0.0292 | 0.0261 | 0.0594 | 0.0302 |

Limits and warnings
Texture, absorption, anomalous scattering and diffuse scattering are left out.
The neutron pattern is the nuclei's alone, with no magnetic lines.
With the force constants interpolated between the supercell's own wave vectors, F3-2 has imaginary modes down to 0.13i THz, which are left out of any sum that meets them. At q = (1/6, 0, 0) in the conventional cell's reciprocal axes, interpolation gives 0.13i THz, and a supercell that holds that wave vector gives 0.37 THz. So that mode is an artefact of the interpolation.
In F3-2 51% of the rms force at 300 K isn't harmonic, so its values at that temperature and above are rough.
No separate long-range electric term is added to the phonons, so the splitting of longitudinal from transverse optical modes is missing at Γ and rough near it.
Fluorescence from Mn would raise the background at this wavelength (copper Kα₁).
